# A search for the first reaction for F1-1: Ba3Sr2PbSe6O18

Its self-consistent runs, the preliminary ones and those for corrections included. Energies and band edges depend on the cutoff and k-points, and different programs and functionals share no zero
| Program | Functional | Cutoff (eV) | Cell | Å³/atom | k-points | Energy (eV) | Pressure (GPa) | Largest force (eV/Å) |
| --- | --- | --- | --- | --- | --- | --- | --- | --- |
| VASP | r2scan+rvv10 (spin) | 500 | Ba2Se2O6 | 17.486 | 12 | −138.80840 |  | 0.0664 |
| VASP | r2scan+rvv10 | 600 | Ba2Se2O6 | 17.115 | 11 | −138.82769 | 0.032 | 0.0084 |
| VASP | r2scan+rvv10 | 600 | Ba2Se2O6 | 17.115 | 42 | −138.82790 | 0.006 | 0.0078 |
| VASP | r2scan+rvv10 (spin) | 500 | Pb2Se2O6 | 15.970 | 14 | −185.67066 |  | 0.1150 |
| VASP | r2scan+rvv10 | 600 | Pb2Se2O6 | 15.567 | 11 | −185.69575 | 0.042 | 0.0100 |
| VASP | r2scan+rvv10 | 600 | Pb2Se2O6 | 15.567 | 48 | −185.69539 | 0.017 | 0.0103 |
| VASP | r2scan+rvv10 (spin) | 500 | Sr2Se2O6 | 15.346 | 14 | −123.10687 |  | 0.1273 |
| VASP | r2scan+rvv10 | 600 | Sr2Se2O6 | 15.009 | 11 | −123.12702 | −0.009 | 0.0089 |
| VASP | r2scan+rvv10 | 600 | Sr2Se2O6 | 15.009 | 48 | −123.12686 | −0.021 | 0.0090 |
| VASP | r2scan+rvv10 (spin) | 500 | H24O12 | 7.553 | 6 | −189.25167 |  | 0.1471 |
| VASP | r2scan+rvv10 | 600 | H24O12 | 7.623 | 6 | −189.36414 | 0.038 | 0.0126 |
| VASP | r2scan+rvv10 | 600 | H24O12 | 7.623 | 16 | −189.36403 | −0.232 | 0.0126 |
| VASP | r2scan+rvv10 (spin) | 500 | Pb1Se1 | 29.580 | 10 | −71.07349 |  | 0.0000 |
| VASP | r2scan+rvv10 | 600 | Pb1Se1 | 28.992 | 8 | −71.06243 | 0.111 | 0.0000 |
| VASP | r2scan+rvv10 | 600 | Pb1Se1 | 28.974 | 10 | −71.08074 | −0.006 | 0.0000 |
| VASP | r2scan+rvv10 | 600 | Pb1Se1 | 28.974 | 20 | −71.07363 | 0.083 | 0.0000 |
| VASP | r2scan+rvv10 (spin) | 500 | Pb8Se8O24 | 16.128 | 5 | −742.68231 |  | 0.1738 |
| VASP | r2scan+rvv10 | 600 | Pb8Se8O24 | 15.611 | 4 | −742.81298 | 0.017 | 0.0265 |
| VASP | r2scan+rvv10 | 600 | Pb8Se8O24 | 15.611 | 14 | −742.81480 | −0.012 | 0.0277 |
| VASP | r2scan+rvv10 (spin) | 500 | Sr4Se4O12 | 15.347 | 8 | −246.23506 |  | 0.1418 |
| VASP | r2scan+rvv10 | 600 | Sr4Se4O12 | 15.021 | 6 | −246.24660 | −0.024 | 0.0101 |
| VASP | r2scan+rvv10 | 600 | Sr4Se4O12 | 15.021 | 22 | −246.25183 | −0.007 | 0.0173 |
| VASP | r2scan+rvv10 | 600 | O1H2 | 650.000 | 1 | −15.06425 | −0.002 | 0.0013 |
| VASP | r2scan+rvv10 | 600 | O1H2 | 650.000 | 1 | −15.06427 | −0.002 | 0.0012 |
